# Phonons of NaF in DFT: K3Na7Li8Si6O3F36

Calculated with VASP (r²SCAN+rVV10) and phonopy.

## The displacements

| Run | Atom | Displacement (Å) | Energy above the undisplaced cell (meV) | Restoring force over displacement (eV/Å²) | Electronic steps |
| --- | --- | --- | --- | --- | --- |
| 1 | F 1 | 0.0000 0.0141 0.0141 | 0.99 | 4.824 | 10 |
| 2 | Na 28 | 0.0000 0.0141 0.0141 | 0.94 | 5.207 | 11 |
| 3 | F 1 | 0.0000 −0.0141 −0.0141 | 1.02 | 4.829 | 17 |
| 4 | Na 28 | 0.0000 −0.0141 −0.0141 | 0.98 | 4.484 | 12 |

## The run that the report quotes

```
DAV:   5    -0.326308941993E+03    0.16128E-02   -0.13196E-03   704   0.222E-01    0.352E-02
DAV:   6    -0.326307523631E+03    0.14184E-02   -0.34715E-04   680   0.146E-01    0.394E-02
DAV:   7    -0.326307429228E+03    0.94403E-04   -0.68588E-05   672   0.441E-02    0.177E-02
DAV:   8    -0.326307432892E+03   -0.36639E-05   -0.22500E-05   688   0.332E-02    0.247E-03
DAV:   9    -0.326307408601E+03    0.24291E-04   -0.13253E-06   336   0.977E-03    0.238E-03
DAV:  10    -0.326307414991E+03   -0.63896E-05   -0.26372E-07   312   0.451E-03    0.164E-03
DAV:  11    -0.326307413467E+03    0.15235E-05   -0.11564E-07   312   0.190E-03
   1 F= -.32630741E+03 E0= -.32630741E+03  d E =-.143115E-11
```

```
  FREE ENERGIE OF THE ION-ELECTRON SYSTEM (eV)
  ---------------------------------------------------
  free  energy   TOTEN  =      -326.30741347 eV

  energy  without entropy=     -326.30741347  energy(sigma->0) =     -326.30741347
 POSITION                                       TOTAL-FORCE (eV/Angst)
 -----------------------------------------------------------------------------------
      2.27618      2.27618      2.27618        -0.003170     -0.001705     -0.001705
      2.27618      4.55237      4.55237         0.000269      0.006043      0.006043
      2.27618      6.82855      6.82855         0.003663     -0.002048     -0.002048
      4.55237      2.27618      4.55237        -0.000000      0.015332      0.006038
      4.55237      4.55237      6.82855         0.000000      0.006083      0.017076
      4.55237      6.82855      9.10474        -0.000000     -0.002711     -0.002456
      6.82855      2.27618      6.82855        -0.000106      0.001698      0.001338
      6.82855      4.55237      9.10474        -0.001874      0.000053     -0.000696
      6.82855      6.82855     11.38092         0.001543     -0.001006     -0.000012
      4.55237      4.55237      2.27618        -0.000000      0.006038      0.015332
      4.55237      6.82855      4.55237         0.000000      0.017076      0.006083
      4.55237      9.10474      6.82855        -0.000000     -0.002456     -0.002711
      6.82855      4.55237      4.55237        -0.000269      0.006043      0.006043
      6.82855      6.82855      6.82855        -0.003663     -0.002048     -0.002048
      6.82855      9.10474      9.10474         0.003170     -0.001705     -0.001705
      9.10474      4.55237      6.82855        -0.001543     -0.000012     -0.001006
      9.10474      6.82855      9.10474         0.000106      0.001338      0.001698
      9.10474      9.10474     11.38092         0.001874     -0.000696      0.000053
      6.82855      6.82855      2.27618        -0.000106      0.001338      0.001698
      6.82855      9.10474      4.55237        -0.001874     -0.000696      0.000053
      6.82855     11.38092      6.82855         0.001543     -0.000012     -0.001006
      9.10474      6.82855      4.55237        -0.001543     -0.001006     -0.000012
      9.10474      9.10474      6.82855         0.000106      0.001698      0.001338
      9.10474     11.38092      9.10474         0.001874      0.000053     -0.000696
     11.38092      6.82855      6.82855        -0.000000      0.000647      0.000647
     11.38092      9.10474      9.10474        -0.000000      0.001079      0.001079
     11.38092     11.38092     11.38092        -0.000000     -0.001120     -0.001120
      4.55237      4.56651      4.56651        -0.000000     -0.073631     -0.073631
      4.55237      6.82855      6.82855        -0.000000      0.010255      0.010255
      4.55237      2.27618      2.27618        -0.000000      0.004673      0.004673
      6.82855      4.55237      6.82855         0.007874      0.003321      0.003211
      6.82855      6.82855      9.10474         0.000947      0.001637     -0.004054
      6.82855      2.27618      4.55237        -0.004225     -0.000384      0.001318
      2.27618      4.55237      2.27618         0.004225      0.001318     -0.000384
      2.27618      6.82855      4.55237        -0.007874      0.003211      0.003321
      2.27618      2.27618      0.00000        -0.000947     -0.004054      0.001637
      6.82855      6.82855      4.55237         0.007874      0.003211      0.003321
      6.82855      9.10474      6.82855         0.000947     -0.004054      0.001637
      6.82855      4.55237      2.27618        -0.004225      0.001318     -0.000384
      9.10474      6.82855      6.82855        -0.003165      0.000067      0.000067
      9.10474      9.10474      9.10474        -0.004238     -0.003556     -0.003556
      9.10474      4.55237      4.55237        -0.002686      0.004100      0.004100
      4.55237      6.82855      2.27618        -0.000000     -0.003734     -0.005537
      4.55237      9.10474      4.55237        -0.000000     -0.002110      0.005827
      4.55237      4.55237      0.00000        -0.000000      0.002378      0.003258
      2.27618      2.27618      4.55237         0.004225     -0.000384      0.001318
      2.27618      4.55237      6.82855        -0.007874      0.003321      0.003211
      2.27618      0.00000      2.27618        -0.000947      0.001637     -0.004054
      4.55237      2.27618      6.82855        -0.000000     -0.005537     -0.003734
      4.55237      4.55237      9.10474         0.000000      0.005827     -0.002110
      4.55237      0.00000      4.55237        -0.000000      0.003258      0.002378
      0.00000      2.27618      2.27618         0.004238     -0.003556     -0.003556
      0.00000      4.55237      4.55237         0.002686      0.004100      0.004100
      0.00000      0.00000      0.00000         0.003165      0.000067      0.000067
 -----------------------------------------------------------------------------------
    total drift:                               -0.000157     -0.011015     -0.011015
```

## Frequencies at the wave vectors that the supercell holds, in THz

(0.000, −0.333, −0.333): 3.77 3.77 8.04 8.75 8.75 9.70

(0.000, 0.333, 0.000): 4.65 4.65 6.94 7.60 7.60 11.55

(0.333, −0.333, −0.333): 5.49 6.62 7.68 7.86 8.74 9.17

Further known sources of error: the phonons' missing dipole–dipole term.
